# Local structure and the atoms' vibrations: Na4MnSiPt2Pb4CSeF36, polymorph S163

The nominal charges in Na4MnSiPt2Pb4CSeF36 are Na +1, Mn +4, Si +4, Pt +4, Pb +2, C +4, Se +4 and F -1.

Local structure and the atoms' vibrations of polymorph S163: near contacts, from the learned potential's harmonic phonons
| Pair | Contacts in the primitive cell | Mean length (Å) | Static variance (Å²) | Thermal σ² at 20 K (Å²) | At 300 K | Range of lengths (Å) | Range of σ² at 300 K |
| --- | --- | --- | --- | --- | --- | --- | --- |
| C–F | 4 | 1.315 | 0.0000 | 0.0019 | 0.0019 | 1.310 to 1.321 | 0.0019 to 0.0020 |
| Na–F | 29 | 2.420 | 0.0284 | 0.0098 | 0.0450 | 2.210 to 2.866 | 0.0122 to 0.2364 |
| Si–F | 6 | 1.684 | 0.0004 | 0.0022 | 0.0026 | 1.661 to 1.713 | 0.0023 to 0.0031 |
| Mn–F | 6 | 1.810 | 0.0005 | 0.0021 | 0.0025 | 1.780 to 1.850 | 0.0023 to 0.0030 |
| Se–F from 1.71 Å | 4 | 1.776 | 0.0028 | 0.0020 | 0.0028 | 1.706 to 1.848 | 0.0018 to 0.0036 |
| Se–F from 2.08 Å | 1 | 2.084 | 0.0000 | 0.0054 | 0.0213 | 2.084 to 2.084 | 0.0213 to 0.0213 |
| Pt–F | 12 | 1.931 | 0.0002 | 0.0017 | 0.0020 | 1.907 to 1.957 | 0.0018 to 0.0022 |
| Pb–F | 28 | 2.548 | 0.0328 | 0.0050 | 0.0199 | 2.200 to 2.829 | 0.0052 to 0.0496 |

The atoms' vibrations in S163, where β is the reduced partition function ratio for a nominal isotope one unit heavier than the element's mean mass
| Element | Kinetic energy at 300 K (meV) | Mean force constant (N/m) | 1000 ln β per mass unit at 300 K | At 600 K |
| --- | --- | --- | --- | --- |
| C | 104.58 | 940 | 195.63 | 64.02 |
| F | 48.75 | 170 | 19.29 | 5.26 |
| Na | 41.23 | 46 | 3.95 | 1.00 |
| Si | 64.18 | 675 | 33.79 | 9.58 |
| Mn | 52.54 | 678 | 9.52 | 2.60 |
| Se | 46.81 | 557 | 3.89 | 1.05 |
| Pt | 44.20 | 928 | 1.07 | 0.29 |
| Pb | 39.44 | 111 | 0.12 | 0.03 |

Limits and warnings
The motion is harmonic, so the peaks are symmetric. These values have no error bar of their own.
The potential has no spins, so magnetic order, its heat capacity and its coupling to the lattice are left out.
In S163 55% of the rms force at 300 K isn't harmonic, so its values at that temperature and above are rough.
No separate long-range electric term is added to the phonons, so the splitting of longitudinal from transverse optical modes is missing at Γ and rough near it.
The Na–F shell has no clear end, as the next distance after 2.866 Å is 3.116 Å.
The Pb–F shell has no clear end, as the next distance after 2.829 Å is 2.949 Å.

Wall time and hardware
The phonons, the pair distributions and the neutron spectra together, in the learned potential, for S163 (50 atoms in the cell): 94 s on one H100 and 20 CPU cores, both shared with up to five other calculations.
